# A pull to the peak of the stress for S1: EuAs3W3O18

Its self-consistent runs, the preliminary ones and those for corrections included. Energies and band edges depend on the program, functional, cutoff and k-points. A gap that is reported also takes in k-points off these meshes
| Program | Functional | Cutoff (eV) | Cell | Å³/atom | k-points | Energy (eV) | Band edges on its mesh (eV) | Pressure (GPa) | Largest force (eV/Å) |
| --- | --- | --- | --- | --- | --- | --- | --- | --- | --- |
| Our DFT code | r2scan+rvv10 (spin) | 500 | Eu2W6As6O36 | 13.153 | 10 | −129565.30033 | 5.9301 6.6414 | −0.397 | 0.2030 |
| Our DFT code | r2scan+rvv10 (spin) | 500 | Eu2W6As6O36 | 13.172 | 16 | −129565.31006 | 5.9016 6.6159 | −0.001 | 0.0060 |
| Our DFT code | r2scan+rvv10 (spin) | 500 | Eu2W6As6O36 | 13.172 | 52 | −129565.30447 | 5.9137 6.6161 | −0.001 | 0.1455 |
| Our DFT code | r2scan+rvv10 (spin) | 500 | Eu2W6As6O36 | 13.172 | 31 | −129565.30448 | 5.9137 6.6162 | −0.001 | 0.1455 |
| Our DFT code | r2scan+rvv10 (spin) | 500 | Eu2W6As6O36 | 13.229 | 31 | −129565.26716 | 5.8573 6.5759 | −0.589 | 0.0016 |
| Our DFT code | r2scan+rvv10 (spin) | 500 | Eu2W6As6O36 | 13.362 | 31 | −129565.24384 | 5.6973 6.3831 | −1.277 | 0.0020 |
| Our DFT code | r2scan+rvv10 (spin) | 500 | Eu2W6As6O36 | 13.362 | 31 | −129565.24399 | 5.6826 6.3606 | −1.324 | 0.0021 |
| Our DFT code | r2scan+rvv10 (spin) | 500 | Eu2W6As6O36 | 13.229 | 31 | −129565.24644 | 5.8588 6.5963 | −0.418 | 0.0020 |
| Our DFT code | r2scan+rvv10 (spin) | 500 | Eu2W6As6O36 | 13.229 | 31 | −129565.25058 | 5.8620 6.5758 | −0.576 | 0.0017 |
| Our DFT code | r2scan+rvv10 (spin) | 500 | Eu2W6As6O36 | 13.229 | 31 | −129565.24434 | 5.8591 6.5719 | −0.570 | 0.0005 |
| Our DFT code | r2scan+rvv10 (spin) | 500 | Eu2W6As6O36 | 13.241 | 31 | −129565.26789 | 5.8414 6.5563 | −0.670 | 0.0020 |
| Our DFT code | r2scan+rvv10 (spin) | 500 | Eu2W6As6O36 | 13.440 | 31 | −129564.64284 | 5.6492 6.3749 | −2.631 | 0.0013 |
| Our DFT code | r2scan+rvv10 (spin) | 500 | Eu2W6As6O36 | 13.479 | 31 | −129564.64616 | 5.6154 6.3196 | −2.801 | 0.0024 |
| Our DFT code | r2scan+rvv10 (spin) | 500 | Eu2W6As6O36 | 13.464 | 31 | −129564.64744 | 5.6321 6.3361 | −2.754 | 0.0017 |
| Our DFT code | r2scan+rvv10 (spin) | 500 | Eu2W6As6O36 | 13.748 | 31 | −129562.69436 | 5.3548 6.0350 | −5.430 | 0.0049 |
| Our DFT code | r2scan+rvv10 (spin) | 500 | Eu2W6As6O36 | 13.718 | 31 | −129562.69564 | 5.3883 6.0726 | −5.307 | 0.0115 |
| Our DFT code | r2scan+rvv10 (spin) | 500 | Eu2W6As6O36 | 13.955 | 31 | −129560.10234 | 5.1950 5.8063 | −5.153 | 0.0044 |
| Our DFT code | r2scan+rvv10 (spin) | 500 | Eu2W6As6O36 | 13.900 | 31 | −129560.09873 | 5.2624 5.8730 | −4.851 | 0.0109 |
| Our DFT code | r2scan+rvv10 (spin) | 500 | Eu2W6As6O36 | 13.593 | 31 | −129563.82319 | 5.5119 6.2063 | −4.086 | 0.0137 |
| Our DFT code | r2scan+rvv10 (spin) | 500 | Eu2W6As6O36 | 13.812 | 31 | −129561.36273 | 5.2868 5.9635 | −5.860 | 0.0083 |
| Our DFT code | r2scan+rvv10 (spin) | 500 | Eu2W6As6O36 | 13.765 | 31 | −129562.04161 | 5.3370 6.0204 | −5.711 | 0.0136 |
| Our DFT code | r2scan+rvv10 (spin) | 500 | Eu2W6As6O36 | 13.857 | 31 | −129560.70628 | 5.2495 5.9100 | −5.595 | 0.0119 |
| Our DFT code | r2scan+rvv10 (spin) | 500 | Eu2W6As6O36 | 13.814 | 31 | −129560.71098 | 5.2593 5.9429 | −5.647 | 0.0068 |
| Our DFT code | r2scan+rvv10 (spin) | 500 | Eu2W6As6O36 | 13.591 | 31 | −129560.92635 | 5.8133 6.3549 | −5.693 | 0.0092 |
| Our DFT code | r2scan+rvv10 (spin) | 500 | Eu2W6As6O36 | 13.115 | 31 | −129560.97095 | 6.4697 7.0847 | −2.680 | 0.0133 |
| Our DFT code | r2scan+rvv10 (spin) | 500 | Eu2W6As6O36 | 13.284 | 31 | −129561.07772 | 6.2195 6.8286 | −3.952 | 0.0056 |
| Our DFT code | r2scan+rvv10 (spin) | 500 | Eu2W6As6O36 | 13.263 | 31 | −129561.07870 | 6.2462 6.8586 | −3.818 | 0.0082 |
